# A search for the voltage window for S10: BeCr2Pt2F12

Its self-consistent runs, the preliminary ones and those for corrections included. Energies and band edges depend on the cutoff and k-points, and different programs and functionals share no zero
| Program | Functional | Cutoff (eV) | Cell | Å³/atom | k-points | Energy (eV) | Pressure (GPa) | Largest force (eV/Å) |
| --- | --- | --- | --- | --- | --- | --- | --- | --- |
| VASP | r2scan+rvv10 (spin) | 500 | Be3F6 | 10.979 | 13 | −61.48928 |  | 0.0410 |
| VASP | r2scan+rvv10 | 600 | Be3F6 | 10.496 | 7 | −61.50010 | 0.068 | 0.0113 |
| VASP | r2scan+rvv10 | 600 | Be3F6 | 10.496 | 38 | −61.50019 | 0.062 | 0.0113 |
| VASP | r2scan+rvv10 (spin) | 500 | Cr2F6 | 11.575 | 13 | −74.85068 |  | 0.0177 |
| VASP | r2scan+rvv10 (spin) | 600 | Cr2F6 | 11.191 | 10 | −74.88554 | 0.050 | 0.0009 |
| VASP | r2scan+rvv10 | 500 | Cr2F6 | 11.191 | 13 | −69.35728 |  | 0.3524 |
| VASP | r2scan+rvv10 (spin) | 500 | Cr2F6 | 11.191 | 13 | −74.86256 |  | 0.0130 |
| VASP | r2scan+rvv10 (spin) | 500 | Cr2F6 | 11.191 | 13 | −74.87899 |  | 0.0299 |
| VASP | r2scan+rvv10 (spin) | 500 | Cr4F12 | 11.191 | 16 | −149.72377 |  | 0.0511 |
| VASP | r2scan+rvv10 (spin) | 500 | Cr4F12 | 11.191 | 8 | −149.74212 |  | 0.0529 |
| VASP | r2scan+rvv10 (spin) | 600 | Cr2F6 | 11.191 | 32 | −74.90260 | −0.346 | 0.0463 |
| VASP | r2scan+rvv10 (spin) | 500 | Pt2F8 | 13.053 | 12 | −139.07208 |  | 0.0922 |
| VASP | r2scan+rvv10 | 600 | Pt2F8 | 12.282 | 8 | −139.10677 | −0.034 | 0.0089 |
| VASP | r2scan+rvv10 | 600 | Pt2F8 | 12.282 | 42 | −139.10974 | 0.135 | 0.0138 |
| VASP | r2scan+rvv10 (spin) | 500 | Li4Pt2F12 | 10.867 | 9 | −194.73859 |  | 0.0266 |
| VASP | r2scan+rvv10 | 600 | Li4Pt2F12 | 10.622 | 6 | −194.73093 | −0.007 | 0.0095 |
| VASP | r2scan+rvv10 | 600 | Li4Pt2F12 | 10.622 | 18 | −194.72882 | −0.167 | 0.0100 |
| VASP | r2scan+rvv10 (spin) | 500 | Li4Pt2F12 | 10.866 | 12 | −194.68292 |  | 0.4504 |
| VASP | r2scan+rvv10 | 600 | Li4Pt2F12 | 10.636 | 8 | −194.72859 | −0.066 | 0.0197 |
| VASP | r2scan+rvv10 | 600 | Li4Pt2F12 | 10.636 | 33 | −194.72849 | −0.266 | 0.0199 |
